# A search for the first reaction for F1-1: Li20Zr2Ti

Its self-consistent runs, the preliminary ones and those for corrections included. Energies and band edges depend on the cutoff and k-points, and different programs and functionals share no zero
| Program | Functional | Cutoff (eV) | Cell | Å³/atom | k-points | Energy (eV) | Pressure (GPa) | Largest force (eV/Å) |
| --- | --- | --- | --- | --- | --- | --- | --- | --- |
| VASP | r2scan+rvv10 | 600 | O1H2 | 650.000 | 1 | −15.06425 | −0.002 | 0.0013 |
| VASP | r2scan+rvv10 | 600 | O1H2 | 650.000 | 1 | −15.06426 | −0.002 | 0.0012 |
| VASP | r2scan+rvv10 (spin) | 500 | H24O12 | 7.553 | 6 | −189.25167 |  | 0.1471 |
| VASP | r2scan+rvv10 | 600 | H24O12 | 7.623 | 6 | −189.36414 | 0.038 | 0.0126 |
| VASP | r2scan+rvv10 | 600 | H24O12 | 7.623 | 16 | −189.36403 | −0.232 | 0.0126 |
| VASP | r2scan+rvv10 (spin) | 500 | H24O12 | 7.799 | 6 | −189.14530 |  | 0.1302 |
| VASP | r2scan+rvv10 | 600 | H24O12 | 7.701 | 6 | −189.29031 | 0.011 | 0.0062 |
| VASP | r2scan+rvv10 | 600 | H24O12 | 7.701 | 18 | −189.29003 | −0.193 | 0.0065 |
| VASP | r2scan+rvv10 (spin) | 500 | H8O4 | 6.227 | 12 | −63.04217 |  | 0.1829 |
| VASP | r2scan+rvv10 | 600 | H8O4 | 6.064 | 12 | −63.09340 | 0.126 | 0.0226 |
| VASP | r2scan+rvv10 | 600 | H8O4 | 6.064 | 40 | −63.09294 | −0.169 | 0.0225 |
| VASP | r2scan+rvv10 (spin) | 500 | Li1H1 | 8.104 | 20 | −8.42751 |  | 0.0000 |
| VASP | r2scan+rvv10 | 600 | Li1H1 | 8.014 | 16 | −8.43561 | 0.008 | 0.0000 |
| VASP | r2scan+rvv10 | 600 | Li1H1 | 8.014 | 56 | −8.43626 | −0.307 | 0.0000 |
| VASP | r2scan+rvv10 (spin) | 500 | Zr12O4 | 17.983 | 5 | −339.77475 |  | 0.1059 |
| VASP | r2scan+rvv10 | 600 | Zr12O4 | 17.847 | 8 | −340.09694 | 0.002 | 0.0029 |
| VASP | r2scan+rvv10 (spin) | 500 | Zr12O4 | 17.847 | 14 | −339.82704 |  | 0.0341 |
| VASP | r2scan+rvv10 | 500 | Zr12O4 | 17.847 | 14 | −339.82704 |  | 0.0330 |
| VASP | r2scan+rvv10 | 600 | Zr12O4 | 17.847 | 28 | −340.10633 | 0.061 | 0.0411 |
| VASP | r2scan+rvv10 (spin) | 500 | Li8Zr1O6 | 8.855 | 10 | −127.60373 |  | 0.0792 |
| VASP | r2scan+rvv10 | 600 | Li8Zr1O6 | 8.795 | 5 | −127.64680 | 0.005 | 0.0074 |
| VASP | r2scan+rvv10 | 600 | Li8Zr1O6 | 8.795 | 35 | −127.64692 | 0.008 | 0.0074 |
| VASP | r2scan+rvv10 (spin) | 500 | Zr1Ti2O1 | 14.832 | 21 | −66.23544 |  | 0.1474 |
| VASP | r2scan+rvv10 | 600 | Zr1Ti2O1 | 14.679 | 30 | −66.29400 | 0.055 | 0.0017 |
| VASP | r2scan+rvv10 (spin) | 500 | Zr1Ti2O1 | 14.679 | 80 | −66.25415 |  | 0.0802 |
| VASP | r2scan+rvv10 | 500 | Zr1Ti2O1 | 14.679 | 80 | −66.25415 |  | 0.0826 |
| VASP | r2scan+rvv10 | 600 | Zr1Ti2O1 | 14.679 | 325 | −66.30221 | 0.055 | 0.0618 |
| VASP | r2scan+rvv10 (spin) | 500 | Li2O1 | 7.961 | 16 | −19.90133 |  | 0.0000 |
| VASP | r2scan+rvv10 | 600 | Li2O1 | 7.968 | 10 | −19.90801 | 0.002 | 0.0000 |
| VASP | r2scan+rvv10 | 600 | Li2O1 | 7.968 | 35 | −19.90823 | 0.003 | 0.0000 |
| VASP | r2scan+rvv10 (spin) | 500 | Zr12O3 | 19.194 | 5 | −327.84216 |  | 0.1400 |
| VASP | r2scan+rvv10 | 600 | Zr12O3 | 19.019 | 5 | −328.13435 | 0.130 | 0.0130 |
| VASP | r2scan+rvv10 | 600 | Zr12O3 | 18.999 | 8 | −328.15740 | 0.009 | 0.0086 |
| VASP | r2scan+rvv10 (spin) | 500 | Zr12O3 | 18.999 | 18 | −327.87903 |  | 0.0337 |
| VASP | r2scan+rvv10 | 500 | Zr12O3 | 18.999 | 18 | −327.87902 |  | 0.0325 |
| VASP | r2scan+rvv10 | 600 | Zr12O3 | 18.999 | 35 | −328.15351 | 0.038 | 0.0404 |
| VASP | r2scan+rvv10 (spin) | 500 | Zr10O4 | 17.092 | 12 | −290.87037 |  | 0.2214 |
| VASP | r2scan+rvv10 | 600 | Zr10O4 | 16.985 | 14 | −291.13622 | −0.076 | 0.0135 |
| VASP | r2scan+rvv10 (spin) | 500 | Zr10O4 | 16.985 | 36 | −290.87591 |  | 0.0434 |
| VASP | r2scan+rvv10 | 500 | Zr10O4 | 16.985 | 36 | −290.87591 |  | 0.0420 |
| VASP | r2scan+rvv10 | 600 | Zr10O4 | 16.985 | 70 | −291.10618 | −0.039 | 0.0511 |
| VASP | r2scan+rvv10 (spin) | 500 | Li12Zr4O14 | 10.456 | 8 | −311.11668 |  | 0.0637 |
| VASP | r2scan+rvv10 | 600 | Li12Zr4O14 | 10.348 | 6 | −311.26171 | 0.017 | 0.0254 |
| VASP | r2scan+rvv10 | 600 | Li12Zr4O14 | 10.348 | 23 | −311.26256 | 0.037 | 0.0278 |
